# A search for hops for O6: K4TaNbVSbO12

Its self-consistent runs
| Program | Functional | Cutoff (eV) | Cell | Å³/atom | k-points | Energy (eV) | Pressure (GPa) | Largest force (eV/Å) |
| --- | --- | --- | --- | --- | --- | --- | --- | --- |
| VASP | r2scan+rvv10 (charge -1) | 600 | K11Ta3Nb3V3Sb3O36 | 12.619 | 1 | −793.28002 | 1.557 | 0.2278 |
| VASP | r2scan+rvv10 (charge -1) | 600 | K11Ta3Nb3V3Sb3O36 | 12.619 | 1 | −793.31496 | 1.303 | 0.0638 |
| VASP | r2scan+rvv10 (charge -1) | 600 | K11Ta3Nb3V3Sb3O36 | 12.619 | 1 | −793.22479 | 1.531 | 0.2444 |
| VASP | r2scan+rvv10 (charge -1) | 600 | K11Ta3Nb3V3Sb3O36 | 12.619 | 1 | −793.25916 | 1.286 | 0.0748 |
| VASP | r2scan+rvv10 (charge -1) | 600 | K11Ta3Nb3V3Sb3O36 | 12.619 | 1 | −793.21815 | 1.552 | 0.2628 |
| VASP | r2scan+rvv10 (charge -1) | 600 | K11Ta3Nb3V3Sb3O36 | 12.619 | 1 | −793.25047 | 1.338 | 0.0797 |
| VASP | r2scan+rvv10 (charge -1) | 600 | K11Ta3Nb3V3Sb3O36 | 12.619 | 1 | −793.19775 | 1.518 | 0.2570 |
| VASP | r2scan+rvv10 (charge -1) | 600 | K11Ta3Nb3V3Sb3O36 | 12.619 | 1 | −793.23188 | 1.289 | 0.0768 |
| VASP | r2scan+rvv10 (charge -1) | 600 | K11Ta3Nb3V3Sb3O36 | 12.619 | 1 | −789.05801 | 4.098 | 0.5437 |
| VASP | r2scan+rvv10 (charge -1) | 600 | K11Ta3Nb3V3Sb3O36 | 12.619 | 1 | −789.13603 | 4.078 | 0.0698 |
| VASP | r2scan+rvv10 (charge -1) | 600 | K11Ta3Nb3V3Sb3O36 | 12.619 | 1 | −789.20110 | 4.048 | 0.8121 |
| VASP | r2scan+rvv10 (charge -1) | 600 | K11Ta3Nb3V3Sb3O36 | 12.619 | 1 | −788.92309 | 4.069 | 0.4635 |
| VASP | r2scan+rvv10 (charge -1) | 600 | K11Ta3Nb3V3Sb3O36 | 12.619 | 1 | −789.00593 | 4.154 | 0.1070 |
| VASP | r2scan+rvv10 (charge -1) | 600 | K11Ta3Nb3V3Sb3O36 | 12.619 | 1 | −789.07687 | 4.107 | 0.8968 |
| VASP | r2scan+rvv10 (charge -1) | 600 | K11Ta3Nb3V3Sb3O36 | 12.619 | 1 | −789.03148 | 4.165 | 0.4687 |
| VASP | r2scan+rvv10 (charge -1) | 600 | K11Ta3Nb3V3Sb3O36 | 12.619 | 1 | −789.09743 | 4.099 | 0.0799 |
| VASP | r2scan+rvv10 (charge -1) | 600 | K11Ta3Nb3V3Sb3O36 | 12.619 | 1 | −789.16315 | 4.057 | 0.8230 |
| VASP | r2scan+rvv10 (charge -1) | 600 | K11Ta3Nb3V3Sb3O36 | 12.619 | 1 | −789.09696 | 4.369 | 0.5978 |
| VASP | r2scan+rvv10 (charge -1) | 600 | K11Ta3Nb3V3Sb3O36 | 12.619 | 1 | −789.15342 | 4.312 | 0.1127 |
| VASP | r2scan+rvv10 (charge -1) | 600 | K11Ta3Nb3V3Sb3O36 | 12.619 | 1 | −789.21407 | 4.280 | 0.7631 |
| VASP | r2scan+rvv10 (charge -1) | 600 | K11Ta3Nb3V3Sb3O36 | 12.619 | 1 | −788.62775 | 3.986 | 0.3239 |
| VASP | r2scan+rvv10 (charge -1) | 600 | K11Ta3Nb3V3Sb3O36 | 12.619 | 1 | −788.67873 | 3.820 | 0.0975 |
